# A search for the first reaction for S8: In4TeCl16

Its self-consistent runs, the preliminary ones and those for corrections included. Energies and band edges depend on the cutoff and k-points, and different programs and functionals share no zero
| Program | Functional | Cutoff (eV) | Cell | Å³/atom | k-points | Energy (eV) | Pressure (GPa) | Largest force (eV/Å) |
| --- | --- | --- | --- | --- | --- | --- | --- | --- |
| VASP | r2scan+rvv10 (spin) | 500 | In2Cl6 | 28.165 | 10 | −90.39908 |  | 0.0186 |
| VASP | r2scan+rvv10 | 600 | In2Cl6 | 26.297 | 7 | −90.45019 | −0.010 | 0.0026 |
| VASP | r2scan+rvv10 | 600 | In2Cl6 | 26.297 | 33 | −90.45183 | 0.076 | 0.0034 |
| VASP | r2scan+rvv10 (spin) | 500 | Te8Cl32 | 33.565 | 4 | −416.43815 |  | 0.1289 |
| VASP | r2scan+rvv10 | 600 | Te8Cl32 | 29.219 | 2 | −417.06183 | −0.003 | 0.0088 |
| VASP | r2scan+rvv10 | 600 | Te8Cl32 | 29.219 | 8 | −417.07422 | 0.060 | 0.0093 |
| VASP | r2scan+rvv10 (spin) | 500 | Au4Cl4 | 25.934 | 6 | −223.03922 |  | 0.0053 |
| VASP | r2scan+rvv10 | 600 | Au4Cl4 | 24.408 | 5 | −223.10952 | −0.010 | 0.0025 |
| VASP | r2scan+rvv10 | 600 | Au4Cl4 | 24.408 | 18 | −223.12232 | −0.033 | 0.0043 |
| VASP | r2scan+rvv10 (spin) | 500 | Te4Au4Cl4 | 28.653 | 8 | −326.08667 |  | 0.1623 |
| VASP | r2scan+rvv10 | 600 | Te4Au4Cl4 | 26.891 | 6 | −326.31767 | −0.011 | 0.0060 |
| VASP | r2scan+rvv10 | 600 | Te4Au4Cl4 | 26.841 | 6 | −326.32727 | 0.006 | 0.0047 |
| VASP | r2scan+rvv10 | 600 | Te4Au4Cl4 | 26.841 | 24 | −326.28980 | 0.076 | 0.0149 |
